# A search for surface states for S1: TiBe2Se3O10

Its self-consistent runs, the preliminary ones and those for corrections included. Energies and band edges depend on the cutoff and k-points, and different programs and functionals share no zero. A gap that is reported also takes in k-points off these meshes
| Program | Functional | Cutoff (eV) | Cell | Å³/atom | k-points | Energy (eV) | Band edges on its mesh (eV) | Pressure (GPa) | Largest force (eV/Å) |
| --- | --- | --- | --- | --- | --- | --- | --- | --- | --- |
| Our DFT code | r2scan+rvv10 | 500 | Be2Ti1Se3O10 | 13.253 | 31 | −24805.95127 | 3.9193 7.7874 | −0.452 | 0.1666 |
| Our DFT code | r2scan+rvv10 | 500 | Be2Ti1Se3O10 | 13.253 | 106 | −24805.95127 | 3.9298 7.7750 | −0.452 | 0.1666 |
| Our DFT code | r2scan+rvv10 | 500 | Be2Ti1Se3O10 | 13.253 | 31 | −24805.95127 | 3.9193 7.7874 |  |  |
| Our DFT code | r2scan+rvv10 | 500 | Se9O30Be6Ti3 | 22.938 | 8 | −74415.64897 | 0.5006 2.3794 | −0.645 | 2.8875 |
| Our DFT code | r2scan+rvv10 | 500 | O60Ti6Se18Be12 | 22.348 | 6 | −148828.41984 | 1.4846 1.5325 | −0.776 | 3.5527 |
| Our DFT code | r2scan+rvv10 | 500 | Be2Ti1Se3O10 | 13.253 | 42 | −24805.95127 | 3.9204 7.7733 | −0.452 | 0.1666 |
| Our DFT code | r2scan+rvv10 | 500 | O60Ti6Se18Be12 | 22.348 | 26 | −148828.44499 | 1.4091 1.6042 | −0.776 | 3.5493 |
| Our DFT code | r2scan+rvv10 | 500 | Be2Ti1Se3O10 | 13.253 | 484 | −24805.95127 | 3.9312 7.7721 | −0.452 | 0.1666 |
| Our DFT code | r2scan+rvv10 | 500 | O50Se15Be10Ti5 | 22.126 | 5 | −124017.11938 | 0.4679 0.4903 | −0.983 | 4.3565 |
| Our DFT code | r2scan+rvv10 | 500 | Be2Ti1Se3O10 | 13.253 | 28 | −24805.95125 | 3.9005 7.7874 | −0.452 | 0.1666 |
| Our DFT code | r2scan+rvv10 | 500 | O50Se15Be10Ti5 | 22.126 | 29 | −124017.14246 | 0.4439 0.5600 | −0.968 | 4.3049 |
| Our DFT code | r2scan+rvv10 | 500 | Be2Ti1Se3O10 | 13.253 | 450 | −24805.95126 | 3.9300 7.7716 | −0.452 | 0.1666 |
| Our DFT code | r2scan+rvv10 | 500 | O30Se9Be6Ti3 | 28.041 | 4 | −74413.51650 | −1.3495 1.2683 | −0.168 | 1.1691 |
| Our DFT code | r2scan+rvv10 | 500 | O30Se9Be6Ti3 | 28.041 | 5 | −74413.51638 | −1.3619 1.2703 | −0.168 | 1.1691 |
| Our DFT code | r2scan+rvv10 | 500 | O50Se15Be10Ti5 | 22.126 | 4 | −124025.46935 | 0.5546 2.3033 | −0.158 | 0.8311 |
| Our DFT code | r2scan+rvv10 | 500 | O50Se15Be10Ti5 | 22.126 | 5 | −124025.46912 | 0.5429 2.3011 | −0.158 | 0.8315 |
| Our DFT code | r2scan+rvv10 | 500 | O50Se15Be10Ti5 | 22.126 | 5 | −124025.46912 | 0.5430 2.3011 | −0.158 | 0.8315 |
| Our DFT code | r2scan+rvv10 | 500 | Be2Ti1Se3O10 | 13.253 | 23 | −24805.95127 | 3.9005 7.7874 | −0.452 | 0.1666 |
